# Phonons of Cu2O in DFT: Sr4Cu8Si5Se3O24

Calculated with VASP (r²SCAN+rVV10) and phonopy.

## The displacements

| Run | Atom | Displacement (Å) | Energy above the undisplaced cell (meV) | Restoring force over displacement (eV/Å²) | Electronic steps |
| --- | --- | --- | --- | --- | --- |
| 1 | O 1 | 0.0141 0.0141 0.0000 | 4.39 | 18.436 | 13 |
| 2 | Cu 33 | 0.0141 0.0141 0.0000 | 4.92 | 19.283 | 14 |
| 3 | O 1 | −0.0141 −0.0141 0.0000 | 4.39 | 18.431 | 14 |
| 4 | Cu 33 | −0.0141 −0.0141 0.0000 | 4.06 | 18.601 | 13 |

## The run that the report quotes

```
DAV:   8    -0.906544424168E+03   -0.71045E-03   -0.73777E-03  7896   0.588E-01    0.437E-01
DAV:   9    -0.906544366334E+03    0.57834E-04   -0.32302E-03  7008   0.394E-01    0.255E-01
DAV:  10    -0.906544537855E+03   -0.17152E-03   -0.24179E-03 12272   0.133E-01    0.105E-01
DAV:  11    -0.906544556126E+03   -0.18271E-04   -0.13965E-04  7152   0.739E-02    0.402E-02
DAV:  12    -0.906544559422E+03   -0.32956E-05   -0.45472E-05  8136   0.461E-02    0.287E-02
DAV:  13    -0.906544556528E+03    0.28938E-05   -0.17818E-05  5944   0.303E-02    0.193E-02
DAV:  14    -0.906544554915E+03    0.16129E-05   -0.44752E-06  3800   0.136E-02
   1 F= -.90654455E+03 E0= -.90654455E+03  d E =-.487865E-14
```

```
  FREE ENERGIE OF THE ION-ELECTRON SYSTEM (eV)
  ---------------------------------------------------
  free  energy   TOTEN  =      -906.54455492 eV

  energy  without entropy=     -906.54455492  energy(sigma->0) =     -906.54455492
 POSITION                                       TOTAL-FORCE (eV/Angst)
 -----------------------------------------------------------------------------------
     10.58383     -6.35030      2.11677         0.131607      0.131607     -0.124236
      6.35030      2.11677      2.11677        -0.001037     -0.000388      0.000630
     10.58383      2.11677      2.11677        -0.000491     -0.000491      0.000290
     14.81737      2.11677      2.11677         0.002032     -0.001055     -0.000039
     10.58383     -2.11677      2.11677        -0.000388     -0.001037      0.000630
     14.81737     -2.11677      2.11677        -0.000852     -0.000852      0.000357
     10.58383      6.35030      2.11677        -0.001055      0.002032     -0.000039
      6.35030     -2.11677      2.11677        -0.000177     -0.000177      0.000388
     19.05090      2.11677      6.35030         0.000644      0.000644      0.003760
     14.81737     -6.35030      6.35030        -0.000523     -0.000323     -0.000153
     10.58383      2.11677      6.35030        -0.000458     -0.000458      0.000798
     14.81737      2.11677      6.35030        -0.000774      0.000507      0.000350
     10.58383     -2.11677      6.35030        -0.000323     -0.000523     -0.000153
     14.81737     -2.11677      6.35030        -0.000800     -0.000800      0.000355
     19.05090     -2.11677      6.35030         0.000507     -0.000774      0.000350
     14.81737      6.35030      6.35030        -0.000118     -0.000118      0.000233
      4.23353      0.00000      4.23353         0.002159     -0.000664      0.000199
      8.46707      0.00000      4.23353        -0.000266     -0.000266      0.000358
     12.70060      0.00000      4.23353        -0.000936     -0.000326      0.000481
     16.93413     -0.00000      4.23353         0.122677      0.122677     -0.111817
     12.70060     -4.23353      4.23353        -0.000743     -0.000743      0.000606
      8.46707      4.23353      4.23353        -0.000326     -0.000936      0.000481
     12.70060      4.23353      4.23353        -0.000112     -0.000112      0.000608
      8.46707     -4.23353      4.23353        -0.000664      0.002159      0.000199
     12.70060     -0.00000      0.00000        -0.000166     -0.000165     -0.000019
      0.00000      0.00000      0.00000         0.000594      0.000594      0.003803
      4.23353      0.00000      0.00000        -0.000616      0.000619      0.000447
      8.46707      0.00000      0.00000        -0.000319     -0.000319      0.000756
      4.23353     -4.23353      0.00000        -0.000136     -0.000136     -0.000012
      8.46707     -4.23353      0.00000         0.000619     -0.000616      0.000447
      4.23353      4.23353      0.00000        -0.000614     -0.000614      0.000274
      8.46707      4.23353      0.00000        -0.000165     -0.000166     -0.000019
     18.00666      1.07253      3.17515        -0.272707     -0.272707      0.248052
      5.29192      1.05838      3.17515        -0.020538     -0.021334      0.021212
      9.52545      1.05838      3.17515        -0.020778     -0.020778      0.020979
     13.75898      1.05838      3.17515        -0.020621     -0.021364      0.021243
      9.52545     -3.17515      3.17515        -0.021334     -0.020538      0.021212
     13.75898     -3.17515      3.17515        -0.020350     -0.020350      0.020885
      9.52545      5.29192      3.17515        -0.021364     -0.020621      0.021243
     13.75898      5.29192      3.17515        -0.021453     -0.021453      0.021633
     17.99252      1.05838      7.40868        -0.020925     -0.020925      0.021447
     22.22605      1.05838      7.40868        -0.021667     -0.021525      0.021179
      9.52545      1.05838      7.40868        -0.021108     -0.021108      0.021645
     13.75898      1.05838      7.40868        -0.020606     -0.020933      0.020459
     17.99252      5.29192      7.40868        -0.021525     -0.021667      0.021179
     13.75898     -3.17515      7.40868        -0.021046     -0.021046      0.020948
     17.99252     -3.17515      7.40868        -0.020933     -0.020606      0.020459
     13.75898      5.29192      7.40868        -0.021086     -0.021086      0.020795
      3.17515      1.05838      1.05838         0.027447     -0.027600     -0.027258
      7.40868      1.05838      1.05838         0.021084     -0.021471     -0.021002
     11.64222      1.05838      1.05838         0.020653     -0.021086     -0.020651
     15.87575      1.05838      1.05838         0.019581     -0.021308     -0.021771
     11.64222     -3.17515      1.05838         0.020517     -0.021277     -0.020703
      7.40868      5.29192      1.05838         0.020808     -0.020848     -0.020482
     11.64222      5.29192      1.05838         0.020700     -0.021132     -0.020761
      7.40868     -3.17515      1.05838         0.020452     -0.020942     -0.020690
     20.10928      1.05838      5.29192         0.019487     -0.020991     -0.021539
      7.40868      1.05838      5.29192         0.020843     -0.021300     -0.020837
     11.64222      1.05838      5.29192         0.021082     -0.021388     -0.021098
     15.87575      1.05838      5.29192         0.027277     -0.027515     -0.027073
     11.64222     -3.17515      5.29192         0.020700     -0.020979     -0.020415
     15.87575     -3.17515      5.29192         0.020585     -0.021178     -0.020586
     11.64222      5.29192      5.29192         0.020767     -0.021206     -0.020842
     15.87575      5.29192      5.29192         0.020548     -0.021038     -0.020678
      9.52545     -5.29192      1.05838        -0.027600      0.027447     -0.027258
      5.29192      3.17515      1.05838        -0.021277      0.020517     -0.020703
      9.52545      3.17515      1.05838        -0.021086      0.020653     -0.020651
     13.75898      3.17515      1.05838        -0.021132      0.020700     -0.020761
      9.52545     -1.05838      1.05838        -0.021471      0.021084     -0.021002
     13.75898     -1.05838      1.05838        -0.020848      0.020808     -0.020482
      9.52545      7.40868      1.05838        -0.021308      0.019581     -0.021771
      5.29192     -1.05838      1.05838        -0.020942      0.020452     -0.020690
     17.99252      3.17515      5.29192        -0.020991      0.019487     -0.021539
     13.75898     -5.29192      5.29192        -0.020979      0.020700     -0.020415
      9.52545      3.17515      5.29192        -0.021388      0.021082     -0.021098
     13.75898      3.17515      5.29192        -0.021206      0.020767     -0.020842
      9.52545     -1.05838      5.29192        -0.021300      0.020843     -0.020837
     13.75898     -1.05838      5.29192        -0.021178      0.020585     -0.020586
     17.99252     -1.05838      5.29192        -0.027515      0.027277     -0.027073
     13.75898      7.40868      5.29192        -0.021038      0.020548     -0.020678
     11.64222     -5.29192      3.17515         0.029371      0.029371      0.025806
      7.40868      3.17515      3.17515         0.021138      0.020987      0.021470
     11.64222      3.17515      3.17515         0.020795      0.020795      0.021445
     15.87575      3.17515      3.17515         0.020320      0.020415      0.021296
     11.64222     -1.05838      3.17515         0.020987      0.021138      0.021470
     15.87575     -1.05838      3.17515         0.029276      0.029276      0.025661
     11.64222      7.40868      3.17515         0.020415      0.020320      0.021296
      7.40868     -1.05838      3.17515         0.020633      0.020633      0.021245
     20.10928      3.17515      7.40868         0.020476      0.020476      0.020919
     15.87575     -5.29192      7.40868         0.020691      0.020832      0.021028
     11.64222      3.17515      7.40868         0.020641      0.020641      0.021273
     15.87575      3.17515      7.40868         0.020708      0.020616      0.020789
     11.64222     -1.05838      7.40868         0.020832      0.020691      0.021028
     15.87575     -1.05838      7.40868         0.020521      0.020521      0.021326
     20.10928     -1.05838      7.40868         0.020616      0.020708      0.020789
     15.87575      7.40868      7.40868         0.020569      0.020569      0.021046
 -----------------------------------------------------------------------------------
    total drift:                                0.022431      0.022614     -0.021035
```

## Frequencies at the wave vectors that the supercell holds, in THz

(0.000, 0.000, 0.500): 0.90 0.90 2.34 2.34 2.53 2.53 2.98 2.98 3.00 3.00 7.36 7.36 16.97 16.97 18.47 18.47 19.13 19.13

(0.250, −0.250, 0.250): 1.32 1.32 2.28 2.55 2.55 2.61 2.72 2.72 3.76 3.76 4.94 9.27 16.53 16.53 18.31 18.59 19.44 19.44

(0.500, 0.000, 0.500): 1.45 1.45 2.53 2.53 2.62 2.62 2.68 2.68 3.03 3.03 7.44 7.44 16.94 16.94 18.38 18.38 19.14 19.14

(0.500, 0.500, 0.500): 2.04 2.04 2.04 2.46 2.46 2.46 3.51 3.51 3.51 3.53 3.53 11.02 16.17 16.17 16.17 19.68 19.68 19.68

Further known sources of error: the phonons' missing dipole–dipole term.
